# A search for the whole electrode reaction for F1-1: K6Rb6Tl6Hg7Au7F32

Its self-consistent runs, the preliminary ones and those for corrections included. Energies and band edges depend on the program, functional, cutoff and k-points
| Program | Functional | Cutoff (eV) | Cell | Å³/atom | k-points | Energy (eV) | Pressure (GPa) | Largest force (eV/Å) |
| --- | --- | --- | --- | --- | --- | --- | --- | --- |
| VASP | r2scan+rvv10 (spin) | 500 | Hg10Au12 | 20.494 | 6 | −1080.06531 |  | 0.0556 |
| VASP | r2scan+rvv10 | 600 | Hg10Au12 | 19.959 | 6 | −1080.37821 | 0.065 | 0.0091 |
| VASP | r2scan+rvv10 (spin) | 500 | Hg10Au12 | 19.959 | 15 | −1080.23804 |  | 0.0231 |
| VASP | r2scan+rvv10 | 500 | Hg10Au12 | 19.959 | 15 | −1080.23803 |  | 0.0203 |
| VASP | r2scan+rvv10 | 600 | Hg10Au12 | 19.959 | 21 | −1080.43556 | 0.022 | 0.0269 |
| VASP | r2scan+rvv10 (spin) | 500 | Hg2F2 | 18.699 | 12 | −108.46043 |  | 0.0770 |
| VASP | r2scan+rvv10 | 600 | Hg2F2 | 17.848 | 9 | −108.48273 | −0.116 | 0.0014 |
| VASP | r2scan+rvv10 | 600 | Hg2F2 | 17.848 | 34 | −108.48373 | 0.029 | 0.0025 |
| VASP | r2scan+rvv10 (spin) | 500 | Tl4F4 | 21.584 | 12 | −236.75973 |  | 0.0408 |
| VASP | r2scan+rvv10 | 600 | Tl4F4 | 20.552 | 10 | −236.77551 | −0.010 | 0.0044 |
| VASP | r2scan+rvv10 | 600 | Tl4F4 | 20.552 | 30 | −236.77499 | −0.029 | 0.0035 |
| VASP | r2scan+rvv10 (spin) | 500 | K8Tl4F20 | 15.714 | 6 | −416.19627 |  | 0.0569 |
| VASP | r2scan+rvv10 | 600 | K8Tl4F20 | 15.334 | 5 | −416.13934 | 0.049 | 0.0068 |
| VASP | r2scan+rvv10 | 600 | K8Tl4F20 | 15.334 | 16 | −416.14066 | 0.013 | 0.0072 |
| VASP | r2scan+rvv10 (spin) | 500 | K2Rb4Tl2F12 | 19.574 | 8 | −272.55321 |  | 0.0869 |
| VASP | r2scan+rvv10 | 600 | K2Rb4Tl2F12 | 19.142 | 5 | −272.49736 | −0.005 | 0.0040 |
| VASP | r2scan+rvv10 | 600 | K2Rb4Tl2F12 | 19.142 | 22 | −272.49731 | 0.004 | 0.0039 |
| VASP | r2scan+rvv10 (spin) | 500 | Li3Au1 | 15.498 | 8 | −63.04954 |  | 0.0000 |
| VASP | r2scan+rvv10 | 600 | Li3Au1 | 15.122 | 10 | −63.08870 | 0.014 | 0.0000 |
| VASP | r2scan+rvv10 | 600 | Li3Au1 | 15.122 | 72 | −63.06380 | −0.080 | 0.0000 |
| VASP | r2scan+rvv10 (spin) | 500 | Li1F1 | 8.176 | 20 | −13.27824 |  | 0.0000 |
| VASP | r2scan+rvv10 | 600 | Li1F1 | 7.865 | 16 | −13.28396 | 0.098 | 0.0000 |
| VASP | r2scan+rvv10 | 600 | Li1F1 | 7.865 | 56 | −13.28395 | −0.220 | 0.0000 |
| VASP | r2scan+rvv10 (spin) | 500 | Li3Hg1 | 17.050 | 12 | −61.99606 |  | 0.0000 |
| VASP | r2scan+rvv10 | 600 | Li3Hg1 | 17.019 | 18 | −61.98620 | 0.031 | 0.0000 |
| VASP | r2scan+rvv10 | 600 | Li3Hg1 | 17.032 | 18 | −61.98630 | 0.006 | 0.0000 |
| VASP | r2scan+rvv10 | 600 | Li3Hg1 | 17.032 | 163 | −61.97760 | −0.168 | 0.0000 |
| VASP | r2scan+rvv10 (spin) | 500 | Li26Tl6 | 18.381 | 3 | −428.03733 |  | 0.1076 |
| VASP | r2scan+rvv10 | 600 | Li26Tl6 | 18.016 | 3 | −428.42109 | 0.024 | 0.0071 |
| VASP | r2scan+rvv10 | 600 | Li26Tl6 | 18.016 | 10 | −428.09430 | −0.121 | 0.0305 |
| VASP | r2scan+rvv10 (spin) | 500 | K1 | 78.046 | 8 | −8.09404 |  | 0.0000 |
| VASP | r2scan+rvv10 (spin) | 600 | K1 | 74.978 | 16 | −8.14688 | 0.006 | 0.0000 |
| VASP | r2scan+rvv10 (spin) | 600 | K1 | 75.105 | 16 | −8.14689 | 0.002 | 0.0000 |
| VASP | r2scan+rvv10 | 600 | K1 | 74.978 | 56 | −8.15328 | −0.002 | 0.0000 |
| VASP | r2scan+rvv10 (spin) | 500 | Rb1 | 95.681 | 12 | −15.84142 |  | 0.0000 |
| VASP | r2scan+rvv10 | 600 | Rb1 | 92.631 | 27 | −15.85300 | 0.000 | 0.0000 |
| VASP | r2scan+rvv10 | 600 | Rb1 | 92.631 | 126 | −15.86343 | −0.000 | 0.0000 |
| VASP | r2scan+rvv10 (spin) | 500 | Li5Au2 | 15.244 | 18 | −121.87519 |  | 0.0355 |
| VASP | r2scan+rvv10 | 600 | Li5Au2 | 15.053 | 23 | −121.94699 | −0.044 | 0.0092 |
| VASP | r2scan+rvv10 | 600 | Li5Au2 | 15.053 | 134 | −121.90435 | −0.083 | 0.0269 |
| VASP | r2scan+rvv10 (spin) | 500 | Hg2Li4 | 17.205 | 18 | −115.52714 |  | 0.0634 |
| VASP | r2scan+rvv10 | 600 | Hg2Li4 | 17.057 | 22 | −115.54976 | −0.008 | 0.0171 |
| VASP | r2scan+rvv10 (spin) | 500 | Hg2Li4 | 17.057 | 50 | −115.52655 |  | 0.0077 |
| VASP | r2scan+rvv10 | 500 | Hg2Li4 | 17.057 | 50 | −115.52655 |  | 0.0080 |
| VASP | r2scan+rvv10 | 600 | Hg2Li4 | 17.057 | 92 | −115.57102 | −0.186 | 0.0318 |
| VASP | r2scan+rvv10 (spin) | 500 | Li3Tl1 | 18.099 | 8 | −65.79491 |  | 0.0000 |
| VASP | r2scan+rvv10 (spin) | 600 | Li3Tl1 | 18.146 | 10 | −65.77781 | −0.000 | 0.0000 |
| VASP | r2scan+rvv10 (spin) | 600 | Li3Tl1 | 18.147 | 10 | −65.77781 | −0.007 | 0.0000 |
| VASP | r2scan+rvv10 | 600 | Li3Tl1 | 18.146 | 72 | −65.81104 | −0.150 | 0.0000 |

Further known sources of error: forms, sites, paths or phases that the search missed.
